# Self-consistent phonons for CsAgBrF: CsRbAgBrF2

Its self-consistent runs, the preliminary ones and those for corrections included. Energies and band edges depend on the cutoff and k-points, and different programs and functionals share no zero. A gap that is reported also takes in k-points off these meshes
| Program | Functional | Cutoff (eV) | Cell | Å³/atom | k-points | Energy (eV) | Band edges on its mesh (eV) | Pressure (GPa) | Largest force (eV/Å) |
| --- | --- | --- | --- | --- | --- | --- | --- | --- | --- |
| Our DFT code | r2scan+rvv10 | 500 | Cs4Ag4Br4F4 | 25.537 | 12 | −67562.18492 | 5.3461 8.0570 | −0.099 | 0.0095 |
| Our DFT code | r2scan+rvv10 | 500 | Cs4Ag4Br4F4 | 25.449 | 12 | −67562.18557 | 5.3886 8.0997 | 0.019 | 0.0082 |
| Our DFT code | r2scan+rvv10 | 500 | Cs4Ag4Br4F4 | 25.449 | 26 | −67562.18551 | 5.3986 8.0997 | 0.019 | 0.0081 |
| Our DFT code | r2scan+rvv10 | 500 | Cs4Ag4Br4F4 | 25.449 | 8 | −67562.18557 | 5.3647 8.3982 | 0.019 | 0.0082 |
| Our DFT code | r2scan+rvv10 | 500 | Cs8Ag8Br8F8 | 27.535 | 4 | −135120.72989 | 4.5429 7.2264 | −0.433 | 2.6020 |
| Our DFT code | r2scan+rvv10 | 500 | Cs8Ag8Br8F8 | 27.535 | 4 | −135121.58193 | 4.4529 7.2684 | −0.548 | 2.2289 |
| Our DFT code | r2scan+rvv10 | 500 | Cs8Ag8Br8F8 | 27.535 | 4 | −135122.24809 | 4.4000 7.2015 | −1.338 | 0.9447 |
| Our DFT code | r2scan+rvv10 | 500 | Cs8Ag8Br8F8 | 27.535 | 4 | −135121.32884 | 4.4720 7.3158 | −0.528 | 2.1607 |
| Our DFT code | r2scan+rvv10 | 500 | Cs8Ag8Br8F8 | 27.535 | 4 | −135122.09971 | 4.4003 7.2677 | −0.827 | 1.6986 |
| Our DFT code | r2scan+rvv10 | 500 | Cs8Ag8Br8F8 | 27.535 | 4 | −135121.67135 | 4.4560 7.2339 | −0.786 | 2.4017 |
| Our DFT code | r2scan+rvv10 | 500 | Cs8Ag8Br8F8 | 27.535 | 4 | −135121.77869 | 4.6594 7.3856 | −0.261 | 1.1295 |
| Our DFT code | r2scan+rvv10 | 500 | Cs8Ag8Br8F8 | 27.535 | 4 | −135120.69547 | 4.4718 7.4036 | 0.444 | 3.4433 |
| Our DFT code | r2scan+rvv10 | 500 | Cs8Ag8Br8F8 | 27.535 | 4 | −135121.48376 | 4.5247 7.2783 | −0.300 | 1.5838 |
| Our DFT code | r2scan+rvv10 | 500 | Cs8Ag8Br8F8 | 27.535 | 4 | −135121.29179 | 4.5937 7.2488 | −0.192 | 1.9392 |
| Our DFT code | r2scan+rvv10 | 500 | Cs8Ag8Br8F8 | 27.535 | 4 | −135121.30117 | 4.4282 7.0478 | −0.856 | 1.8071 |
| Our DFT code | r2scan+rvv10 | 500 | Cs8Ag8Br8F8 | 27.535 | 4 | −135121.69101 | 4.6726 7.4193 | −0.457 | 1.4559 |
| Our DFT code | r2scan+rvv10 | 500 | Cs8Ag8Br8F8 | 27.535 | 4 | −135121.83351 | 4.5886 7.3627 | −0.427 | 1.7722 |
| Our DFT code | r2scan+rvv10 | 500 | Cs8Ag8Br8F8 | 27.535 | 4 | −135121.90070 | 4.4046 7.1952 | −1.153 | 1.2436 |
